# Vibrations at the zone centre, in DFT: Na2Cu4TeCl8, polymorph F1

The nominal charges in Na2Cu4TeCl8 are Na +1, Cu +2, Te -2 and Cl -1.

Settings, polymorph F1 of Na2Cu4TeCl8
Our DFT code, 500 eV, 0 K, no spin or spin–orbit coupling; structure and forces: r²SCAN+rVV10
state that was run: F1-1
error bars cover: k-mesh, cutoff, step and force noise; never the functional's error or temperature
not calculated: wave vectors other than Γ, anharmonicity
in the relaxation for these runs 2 Cl–Cu distances in the cell shrank from 3.00 to 2.39 Å on average and one Cu atom moved by 0.79 Å, the most of any, so the results are of a different structure from the one that they started from; the gap went from 1.22 to 0.90 eV

Optical modes at Γ, polymorph F1 of Na2Cu4TeCl8: P1, 15 atoms, 22.89 Å³/atom
modes: 42; imaginary: 0; noise floor of the force constants, for the lowest mode: 3 cm⁻¹
total energy at rest: -3011.1459 eV/atom, comparable only within one build of our DFT code
Raman active: 42A; infrared active: 42A; silent: none
mode  cm⁻¹         symmetry  kinetic energy; motion
1     33.1         A         Cu 59%, Cl 32%
2     39.8         A         Cu 66%, Cl 29%
3     48.1 ± 0.2   A         Cu 67%, Cl 27%
41    312.8        A         Cl 74%, Cu 26%; stretches Cu–Cl
42    319.5 ± 0.8  A         Cl 66%, Cu 34%; stretches Cu–Cl

Wall time and hardware
Our DFT code, r²SCAN+rVV10, a relaxation of the cell and the atoms: 15 atoms (P1 at rest), 5×5×4 k-points, 500 eV, 19.9 min on 16 CPU threads (Intel(R) Xeon(R) Processor)
Our DFT code, r²SCAN+rVV10, the forces and stress at rest: 15 atoms (P1 at rest), 5×5×4 k-points, 500 eV, 80 s on 16 CPU threads (Intel(R) Xeon(R) Processor @ 2.30GHz)
Our DFT code, r²SCAN+rVV10, the forces of a displaced cell: 15 atoms (P1 at rest), 5×5×4 k-points, 500 eV, 57 s (median of 76 runs) on 16 CPU threads (Intel(R) Xeon(R) Processor @ 2.30GHz)
Our DFT code, r²SCAN+rVV10, the forces of a displaced cell: 15 atoms (P1 at rest), 5×5×4 k-points, 500 eV, 53 s (median of 14 runs) on 16 CPU threads (Intel(R) Xeon(R) Processor)
Our DFT code, r²SCAN+rVV10, the forces of a frozen mode: 15 atoms (P1 at rest), 5×5×4 k-points, 500 eV, 55 s (median of 2 runs) on 16 CPU threads (Intel(R) Xeon(R) Processor @ 2.30GHz)
Our DFT code, r²SCAN+rVV10, the forces of a frozen mode: 15 atoms (P1 at rest), 5×5×4 k-points, 500 eV, 50 s (median of 2 runs) on 16 CPU threads (Intel(R) Xeon(R) Processor)
Our DFT code, r²SCAN+rVV10, the forces of a frozen mode: 15 atoms (P1 at rest), 7×7×6 k-points, 500 eV, 117 s (median of 2 runs) on 16 CPU threads (Intel(R) Xeon(R) Processor @ 2.30GHz)
Our DFT code, r²SCAN+rVV10, the forces of a frozen mode: 15 atoms (P1 at rest), 7×7×6 k-points, 500 eV, 118 s (median of 2 runs) on 16 CPU threads (Intel(R) Xeon(R) Processor)
Our DFT code, r²SCAN+rVV10, the forces of a frozen mode: 15 atoms (P1 at rest), 5×5×4 k-points, 650 eV, 78 s (median of 3 runs) on 16 CPU threads (Intel(R) Xeon(R) Processor @ 2.30GHz)
Our DFT code, r²SCAN+rVV10, the forces of a frozen mode: 15 atoms (P1 at rest), 5×5×4 k-points, 650 eV, 71 s on 16 CPU threads (Intel(R) Xeon(R) Processor)
